# The study of a defect in HSE06 for F1-1: Sr2SnB12O21

Its self-consistent runs, the preliminary ones and those for corrections included. Energies and band edges depend on the cutoff and k-points, and different programs and functionals share no zero. A gap that is reported also takes in k-points off these meshes
| Program | Functional | Cutoff (eV) | Cell | Å³/atom | k-points | Energy (eV) | Band edges on its mesh (eV) | Pressure (GPa) | Largest force (eV/Å) |
| --- | --- | --- | --- | --- | --- | --- | --- | --- | --- |
| Our DFT code | r2scan+rvv10 | 500 | Sr2Sn1B12O21 | 8.417 | 19 | −26997.44477 | 8.0632 13.2472 | −0.161 | 0.0753 |
| Our DFT code | r2scan+rvv10 | 500 | Sr2Sn1B12O21 | 8.415 | 19 | −26997.44590 | 8.0810 13.2634 | −0.006 | 0.0046 |
| Our DFT code | r2scan+rvv10 | 500 | Sr2Sn1B12O21 | 8.415 | 74 | −26997.44587 | 8.0995 13.1554 | −0.006 | 0.0046 |
| Our DFT code | r2scan (the frozen core as stored) | 500 | Sr2Sn1B12O21 | 8.415 | 19 | −27008.95625 | 8.0855 13.3068 | 1.114 | 0.0566 |
| Our DFT code | r2scan (the frozen core as stored) | 500 | Sr2Sn1B12O21 | 8.415 | 74 | −27008.95623 | 8.1037 13.2006 | 1.115 | 0.0568 |
| Our DFT code | r2scan (the frozen core as stored) | 500 | Sr2Sn1B12O21 | 8.415 | 74 | −27008.95623 | 8.1037 13.2006 |  |  |
| Our DFT code | hse06 (the frozen core as stored) | 500 | Sr2Sn1B12O21 | 8.415 | 10 | −26944.94877 | 7.4785 13.5425 |  |  |
| Our DFT code | r2scan (the frozen core as stored) | 500 | Sr2Sn1B12O21 | 8.415 | 38 | −27008.95624 | 8.0941 13.2416 | 1.115 | 0.0567 |
| VASP | r2scan | 420 | Sr2Sn1B12O21 | 8.415 | 38 | −364.88533 |  | −1.157 | 0.0535 |
| VASP | r2scan+rvv10 | 420 | Sr2Sn1B12O21 | 8.415 | 38 | −360.38698 |  | −2.348 | 0.0724 |
| Our DFT code | r2scan | 500 | Sr2Sn1B12O21 | 8.415 | 19 | −27008.92739 | 8.0902 13.3099 | 1.230 | 0.0482 |
| Our DFT code | r2scan | 500 | Sr2Sn1B12O21 | 8.415 | 74 | −27008.92736 | 8.1084 13.2035 | 1.230 | 0.0482 |
| Our DFT code | r2scan | 500 | Sr2Sn1B12O21 | 8.415 | 19 | −27008.92739 | 8.0902 13.3099 |  |  |

Its other runs
| Program | Run | Functional | Cutoff or basis | Atoms | k-mesh | Charge | Energy (eV) | Levels round the gap (eV) |
| --- | --- | --- | --- | --- | --- | --- | --- | --- |
| VASP | supercell | pbesol | 420 eV | 108 | one point |  | −882.92300 | 3.916 3.925 8.739 8.874 |
| VASP | supercell | pbesol | 420 eV | 107 | one point | -2 | −864.44466 | 3.608 3.814 8.377 8.514 |
| VASP | supercell | pbesol | 420 eV | 107 | one point | -2 | −864.68160 | 3.671 3.843 8.371 8.618 |
| VASP | supercell | pbesol | 420 eV | 107 | one point |  | −872.22206 | 3.496 3.638 3.702 8.473 |
| VASP | supercell | pbesol | 420 eV | 107 | one point |  | −872.22131 | 3.500 3.642 3.704 8.477 |
| VASP | supercell | pbesol | 420 eV | 107 | one point |  | −869.97298 | 3.792 3.904 6.357 8.533 |
| VASP | supercell | pbesol | 420 eV | 107 | one point | -1 | −868.56512 | 3.580 3.704 8.418 8.650; 3.497 3.704 3.958 8.439 |
| VASP | supercell | pbesol | 420 eV | 107 | one point | -1 | −868.56615 | 3.583 3.703 8.417 8.649; 3.499 3.703 3.961 8.438 |
| VASP | supercell | pbesol | 420 eV | 107 | one point | -1 | −868.56579 | 3.580 3.701 8.411 8.647; 3.498 3.702 3.952 8.432 |
| VASP | supercell | r2scan+rvv10 | 420 eV | 108 | one point |  | −1081.19828 | 4.004 4.016 9.280 9.423 |
| VASP | supercell | r2scan+rvv10 | 420 eV | 107 | one point | -2 | −1048.80743 | 3.761 3.916 8.912 9.191 |
| VASP | supercell | r2scan+rvv10 | 420 eV | 107 | one point |  | −1056.63654 | 3.587 3.759 3.874 9.012 |
| VASP | supercell | r2scan+rvv10 | 420 eV | 107 | one point | -1 | −1052.95120 | 3.584 3.811 8.941 9.216; 3.557 3.816 4.369 8.966 |
| VASP | supercell distorted for a carrier | pbesol | 420 eV | 107 | one point | -2 | −863.58444 | 3.822 5.086 8.402 8.664 |
| VASP | supercell distorted for a carrier | pbesol | 420 eV | 107 | one point | -2 | −863.90786 | 3.563 5.181 8.247 8.529 |
| VASP | supercell distorted for a carrier | pbesol | 420 eV | 107 | one point | -2 | −862.98513 | 3.840 5.361 8.241 8.514 |
| VASP | supercell distorted for a carrier | pbesol | 420 eV | 107 | one point | -2 | −863.74420 | 3.863 4.657 8.287 8.532 |
| VASP | supercell distorted for a carrier | pbesol | 420 eV | 107 | one point | -2 | −863.94977 | 3.566 5.141 8.236 8.533 |
| VASP | supercell distorted for a carrier | r2scan+rvv10 | 420 eV | 107 | one point | -2 | −1048.03770 | 3.642 5.343 8.763 9.086 |
| VASP | supercell | pbesol | 420 eV | 107 | one point | -2 | −864.68304 | 3.663 3.833 8.398 8.610 |
| VASP | supercell | hse06 | 420 eV | 107 | one point | -1 | −998.87816 | 2.981 3.271 9.226 9.478; 2.958 3.272 4.471 9.265 |
| VASP | supercell | hse06 | 420 eV | 108 | one point |  | −1013.32444 | 3.411 3.437 9.569 9.712 |
| VASP | supercell | hse06 | 420 eV | 107 | one point | -2 | −994.92602 | 3.190 3.356 9.193 9.477 |
| VASP | supercell | hse06 | 420 eV | 107 | one point | -1 | −998.89620 | 3.003 3.248 9.237 9.521; 2.957 3.244 4.679 9.260 |
